# Self-consistent phonons for Gd2SnS5: GdTlSnS4

Its self-consistent runs, the preliminary ones and those for corrections included. Energies and band edges depend on the cutoff and k-points, and different programs and functionals share no zero. A gap that is reported also takes in k-points off these meshes
| Program | Functional | Cutoff (eV) | Cell | Å³/atom | k-points | Energy (eV) | Band edges on its mesh (eV) | Pressure (GPa) | Largest force (eV/Å) |
| --- | --- | --- | --- | --- | --- | --- | --- | --- | --- |
| Our DFT code | r2scan+rvv10 (spin) | 500 | Gd4Sn2S10 | 20.987 | 12 | −58527.96345 | 9.9635 10.4018 | −0.188 | 0.0106 |
| Our DFT code | r2scan+rvv10 (spin) | 500 | Gd4Sn2S10 | 20.942 | 18 | −58527.96528 | 9.9965 10.4419 | 0.017 | 0.0070 |
| Our DFT code | r2scan+rvv10 (spin) | 500 | Gd4Sn2S10 | 20.942 | 38 | −58527.96594 | 10.0497 10.4420 | 0.020 | 0.0076 |
| Our DFT code | r2scan+rvv10 (spin) | 500 | Gd4Sn2S10 | 20.942 | 30 | −58527.96586 | 9.9964 10.4420 | 0.020 | 0.0075 |
| Our DFT code | r2scan+rvv10 (spin) | 500 | Gd4Sn2S10 | 20.942 | 32 | −58527.96638 | 9.9645 10.6352 | 0.020 | 0.0081 |
| Our DFT code | r2scan+rvv10 (spin) | 500 | Gd8Sn4S20 | 21.166 | 16 | −117054.31536 | 9.8602 10.4614 | 0.104 | 1.7268 |
| Our DFT code | r2scan+rvv10 (spin) | 500 | Gd8Sn4S20 | 21.166 | 16 | −117054.46336 | 9.9118 10.5248 | 0.187 | 1.7282 |
| Our DFT code | r2scan+rvv10 (spin) | 500 | Gd8Sn4S20 | 21.166 | 16 | −117054.69977 | 9.8580 10.4546 | −0.141 | 1.2909 |
| Our DFT code | r2scan+rvv10 (spin) | 500 | Gd8Sn4S20 | 21.166 | 16 | −117054.32005 | 9.9706 10.4086 | 0.039 | 1.7420 |
| Our DFT code | r2scan+rvv10 (spin) | 500 | Gd8Sn4S20 | 21.166 | 16 | −117054.64771 | 9.8184 10.3483 | −0.334 | 1.2915 |
| Our DFT code | r2scan+rvv10 (spin) | 500 | Gd8Sn4S20 | 21.166 | 16 | −117054.62478 | 9.8246 10.5086 | 0.065 | 2.7885 |
| Our DFT code | r2scan+rvv10 (spin) | 500 | Gd8Sn4S20 | 21.166 | 16 | −117054.52295 | 9.9311 10.5408 | −0.471 | 1.4585 |
| Our DFT code | r2scan+rvv10 (spin) | 500 | Gd8Sn4S20 | 21.166 | 16 | −117054.18499 | 9.9238 10.4606 | 0.017 | 2.4467 |
| Our DFT code | r2scan+rvv10 (spin) | 500 | Gd8Sn4S20 | 21.166 | 16 | −117054.43847 | 9.9344 10.3776 | −0.556 | 1.8988 |
| Our DFT code | r2scan+rvv10 (spin) | 500 | Gd8Sn4S20 | 21.166 | 16 | −117054.39859 | 9.9491 10.5682 | −0.465 | 1.5412 |
| Our DFT code | r2scan+rvv10 (spin) | 500 | Gd8Sn4S20 | 21.166 | 16 | −117054.39937 | 9.8818 10.4467 | −0.228 | 1.9908 |
| Our DFT code | r2scan+rvv10 (spin) | 500 | Gd8Sn4S20 | 21.166 | 16 | −117054.57613 | 9.7930 10.3766 | −0.114 | 1.3995 |
| Our DFT code | r2scan+rvv10 (spin) | 500 | Gd8Sn4S20 | 21.166 | 16 | −117054.68072 | 9.8714 10.4574 | −0.350 | 1.4469 |
| Our DFT code | r2scan+rvv10 (spin) | 500 | Gd8Sn4S20 | 21.166 | 16 | −117054.72190 | 9.8983 10.4148 | −0.716 | 1.1393 |
